# A search under pressure: AlAsXeO5

DFT here is VASP in r²SCAN+rVV10.

P1 at 20 GPa, as DFT relaxed it:
P-1; a 4.501, b 5.564, c 7.757, α 74.8, β 87.4, γ 71.3
Al 2i 0.434 0.706 0.832
As 2i 0.888 0.724 0.109
Xe 2i 0.711 0.203 0.574
O 2i 0.721 0.363 0.932
O 2i 0.600 0.733 0.612
O 2i 0.846 0.948 0.226
O 2i 0.824 0.457 0.234
O 2i 0.698 0.848 0.913
Al has 6 O at 1.82–1.91 Å; As has 4 O at 1.65–1.71 Å; Xe has 1 O at 1.94 Å.

VASP's OSZICAR for P1 at 20 GPa, and the stress from its OUTCAR, to which the script adds a correction for the finite basis (the Pulay stress):
       N       E                     dE             d eps       ncg     rms          rms(c)
DAV:   1    -0.166229223194E+03   -0.16623E+03   -0.31560E+00  9560   0.160E+01    0.236E+00
DAV:   2    -0.166226580055E+03    0.26431E-02   -0.24825E-01 10016   0.424E+00    0.176E+00
DAV:   3    -0.166225899744E+03    0.68031E-03   -0.39540E-02 11656   0.120E+00    0.859E-01
DAV:   4    -0.166225945328E+03   -0.45584E-04   -0.71667E-03 12488   0.109E+00    0.225E-01
DAV:   5    -0.166225587176E+03    0.35815E-03   -0.12536E-03 10720   0.451E-01    0.583E-02
DAV:   6    -0.166225600984E+03   -0.13809E-04   -0.42011E-04 10824   0.134E-01    0.587E-02
DAV:   7    -0.166225610849E+03   -0.98641E-05   -0.33986E-05  8824   0.548E-02    0.329E-02
DAV:   8    -0.166225614572E+03   -0.37236E-05   -0.58376E-06  5592   0.405E-02
   1 F= -.16622561E+03 E0= -.16622561E+03  d E =-.107578E-25
  in kB     198.72989   197.90103   199.35092    -0.00646     0.29937    -0.22675
  external pressure =      198.66 kB  Pullay stress =        0.00 kB

P2 at 20 GPa, as DFT relaxed it:
P21/c; a 7.911, b 6.330, c 7.277, α 90.0, β 106.2, γ 90.0
Al 4e 0.319 0.240 0.563
As 4e 0.596 0.250 0.396
Xe 4e 0.018 0.970 0.246
O 4e 0.924 0.767 0.556
O 4e 0.634 0.773 0.673
O 4e 0.441 0.792 0.363
O 4e 0.299 0.526 0.538
O 4e 0.275 0.959 0.592
Al has 6 O at 1.82–1.87 Å; As has 5 O at 1.65–1.87 Å; Xe has 2 O at 2.04–2.16 Å.

VASP's OSZICAR for P2 at 20 GPa, and the stress from its OUTCAR, to which the script adds a correction for the finite basis (the Pulay stress):
       N       E                     dE             d eps       ncg     rms          rms(c)
DAV:   1    -0.332108430465E+03   -0.33211E+03   -0.63858E+00  8696   0.155E+01    0.355E+00
DAV:   2    -0.332061866737E+03    0.46564E-01   -0.62385E-01  9208   0.547E+00    0.254E+00
DAV:   3    -0.332061077956E+03    0.78878E-03   -0.12788E-01  9736   0.168E+00    0.139E+00
DAV:   4    -0.332061411780E+03   -0.33382E-03   -0.34465E-02 10120   0.171E+00    0.505E-01
DAV:   5    -0.332058898867E+03    0.25129E-02   -0.55581E-03  9952   0.665E-01    0.135E-01
DAV:   6    -0.332058947355E+03   -0.48488E-04   -0.31300E-03  9440   0.309E-01    0.148E-01
DAV:   7    -0.332058947953E+03   -0.59843E-06   -0.30546E-04  8456   0.963E-02    0.113E-01
DAV:   8    -0.332058915311E+03    0.32642E-04   -0.50296E-05  7368   0.675E-02    0.746E-02
DAV:   9    -0.332058887028E+03    0.28283E-04   -0.11590E-04  9056   0.734E-02    0.189E-02
DAV:  10    -0.332058882882E+03    0.41462E-05   -0.15341E-05  4520   0.429E-02
   1 F= -.33205888E+03 E0= -.33205888E+03  d E =-.769513E-21
  in kB     198.78144   197.53053   198.87491     0.00000     0.00000     0.57709
  external pressure =      198.40 kB  Pullay stress =        0.00 kB

P3 at 20 GPa, as DFT relaxed it:
P21/c; a 7.721, b 6.325, c 7.302, α 90.0, β 100.5, γ 90.0
Al 4e 0.682 0.742 0.404
As 4e 0.404 0.751 0.100
Xe 4e 0.980 0.028 0.245
O 4e 0.075 0.263 0.094
O 4e 0.366 0.273 0.353
O 4e 0.558 0.215 0.143
O 4e 0.724 0.460 0.401
O 4e 0.704 0.026 0.448
Al has 6 O at 1.82–1.88 Å; As has 5 O at 1.65–1.86 Å; Xe has 2 O at 2.06–2.14 Å.

VASP's OSZICAR for P3 at 20 GPa, and the stress from its OUTCAR, to which the script adds a correction for the finite basis (the Pulay stress):
       N       E                     dE             d eps       ncg     rms          rms(c)
DAV:   1    -0.332132608108E+03   -0.33213E+03   -0.64001E+00  6216   0.155E+01    0.356E+00
DAV:   2    -0.332086247776E+03    0.46360E-01   -0.61586E-01  6544   0.545E+00    0.254E+00
DAV:   3    -0.332085553623E+03    0.69415E-03   -0.12873E-01  6984   0.168E+00    0.138E+00
DAV:   4    -0.332085831646E+03   -0.27802E-03   -0.35116E-02  7208   0.173E+00    0.506E-01
DAV:   5    -0.332083290379E+03    0.25413E-02   -0.56028E-03  7096   0.665E-01    0.135E-01
DAV:   6    -0.332083327015E+03   -0.36636E-04   -0.30924E-03  6840   0.309E-01    0.146E-01
DAV:   7    -0.332083325798E+03    0.12172E-05   -0.30435E-04  6200   0.968E-02    0.108E-01
DAV:   8    -0.332083292716E+03    0.33082E-04   -0.53214E-05  5384   0.683E-02    0.708E-02
DAV:   9    -0.332083267485E+03    0.25231E-04   -0.10515E-04  6352   0.682E-02    0.177E-02
DAV:  10    -0.332083263941E+03    0.35444E-05   -0.13230E-05  3168   0.411E-02
   1 F= -.33208326E+03 E0= -.33208326E+03  d E =-.172055E-19
  in kB     198.75790   197.06247   198.38976     0.00000     0.00000    -0.30733
  external pressure =      198.07 kB  Pullay stress =        0.00 kB

S1 at 20 GPa, as DFT relaxed it:
R-3m; a 5.414, b 5.414, c 49.794, α 90.0, β 90.0, γ 120.0
Al 6c 0.667 0.333 0.772
Al 6c 0.333 0.667 0.961
As 6c 0.000 0.000 0.772
As 6c 0.667 0.333 0.961
Xe 3b 0.667 0.333 0.833
Xe 6c 0.333 0.667 0.815
Xe 3a 0.000 0.000 0.000
O 6c 0.000 0.000 0.739
O 6c 0.000 0.000 0.914
O 18h 0.496 0.992 0.883
O 6c 0.667 0.333 0.928
O 6c 0.333 0.667 0.728
O 18h 0.830 0.660 0.694
Al has 4 O at 1.68–1.70 Å; As has 4 O at 1.63–1.64 Å; Xe has 6 to 14 O at 2.94–3.71 Å; O–O contacts of 1.21 Å.

VASP's OSZICAR for S1 at 20 GPa, and the stress from its OUTCAR, to which the script adds a correction for the finite basis (the Pulay stress):
       N       E                     dE             d eps       ncg     rms          rms(c)
DAV:   1     0.462405779301E+04    0.46241E+04   -0.85415E+04 19220   0.537E+03
DAV:   2     0.916297060310E+03   -0.37078E+04   -0.33324E+04 12624   0.165E+03
DAV:   3    -0.269889186741E+03   -0.11862E+04   -0.11002E+04 15104   0.451E+02
DAV:   4    -0.415680860755E+03   -0.14579E+03   -0.14181E+03 14768   0.170E+02
DAV:   5    -0.423164966638E+03   -0.74841E+01   -0.73790E+01 15760   0.444E+01
DAV:   6    -0.423421270755E+03   -0.25630E+00   -0.25466E+00 15488   0.726E+00    0.381E+01
DAV:   7    -0.345648352147E+03    0.77773E+02   -0.14500E+01 19000   0.325E+01    0.263E+01
DAV:   8    -0.337729624100E+03    0.79187E+01   -0.65637E+01 19984   0.524E+01    0.127E+01
DAV:   9    -0.337770012917E+03   -0.40389E-01   -0.56754E+00 15560   0.128E+01    0.960E+00
DAV:  10    -0.337605385218E+03    0.16463E+00   -0.13216E+00 19080   0.892E+00    0.592E+00
DAV:  11    -0.337682633343E+03   -0.77248E-01   -0.52941E-01 17032   0.483E+00    0.123E+00
DAV:  12    -0.337689943139E+03   -0.73098E-02   -0.97627E-02 14272   0.204E+00    0.751E-01
DAV:  13    -0.337689554295E+03    0.38884E-03   -0.10380E-02 17016   0.537E-01    0.491E-01
DAV:  14    -0.337689189429E+03    0.36487E-03   -0.72098E-03 19504   0.592E-01    0.276E-01
DAV:  15    -0.337689165489E+03    0.23940E-04   -0.38018E-03 15712   0.336E-01    0.624E-02
DAV:  16    -0.337689204688E+03   -0.39199E-04   -0.51787E-04 16264   0.135E-01    0.369E-02
DAV:  17    -0.337689212114E+03   -0.74260E-05   -0.86899E-05 15360   0.458E-02
   1 F= -.33768921E+03 E0= -.33768921E+03  d E =-.588115E-06  mag=     4.0000
  in kB     198.81425   198.81425   198.56408    -0.00000     0.00000    -0.00000
  external pressure =      198.73 kB  Pullay stress =        0.00 kB

Xe at 20 GPa, as DFT relaxed it:
P63/mmc; a 3.498, b 3.498, c 5.716, α 90.0, β 90.0, γ 120.0
Xe 2d 0.333 0.667 0.750
Xe has 12 neighbours at 3.50 Å.

VASP's OSZICAR for Xe at 20 GPa, and the stress from its OUTCAR, to which the script adds a correction for the finite basis (the Pulay stress):
       N       E                     dE             d eps       ncg     rms          rms(c)
DAV:   1    -0.451710855911E+02   -0.45171E+02   -0.45057E-01  3768   0.327E+00    0.671E-01
DAV:   2    -0.451716136924E+02   -0.52810E-03   -0.61042E-03  3992   0.378E-01    0.431E-01
DAV:   3    -0.451719694106E+02   -0.35572E-03   -0.99959E-04  3832   0.170E-01    0.252E-02
DAV:   4    -0.451719645833E+02    0.48273E-05   -0.47265E-05  3984   0.280E-02    0.164E-02
DAV:   5    -0.451719768566E+02   -0.12273E-04   -0.82825E-06  3920   0.146E-02    0.157E-03
DAV:   6    -0.451719765096E+02    0.34704E-06   -0.11724E-07  3056   0.174E-03
   1 F= -.45171977E+02 E0= -.45171977E+02  d E =-.534489E-12
  in kB     199.60191   199.60191   200.28422     0.00000     0.00000     0.00000
  external pressure =      199.83 kB  Pullay stress =        0.00 kB

AlAsO4 at 20 GPa, as DFT relaxed it:
Cmmm; a 5.859, b 6.101, c 2.782, α 90.0, β 90.0, γ 90.0
Al 2b 0.500 0.000 0.000
As 2d 0.000 0.000 0.500
O 4h 0.701 0.000 0.500
O 4i 0.500 0.306 0.000
Al has 6 O at 1.82–1.87 Å; As has 6 O at 1.75–1.83 Å.

VASP's OSZICAR for AlAsO4 at 20 GPa, and the stress from its OUTCAR, to which the script adds a correction for the finite basis (the Pulay stress):
       N       E                     dE             d eps       ncg     rms          rms(c)
DAV:   1    -0.572630208979E+02   -0.57263E+02   -0.13411E+00  7520   0.120E+01    0.159E+00
DAV:   2    -0.572641803505E+02   -0.11595E-02   -0.53603E-02  8992   0.192E+00    0.134E+00
DAV:   3    -0.572640216318E+02    0.15872E-03   -0.42443E-03  9456   0.515E-01    0.680E-01
DAV:   4    -0.572640301636E+02   -0.85319E-05   -0.67941E-04  9680   0.245E-01    0.824E-02
DAV:   5    -0.572640189449E+02    0.11219E-04   -0.68451E-05  9440   0.102E-01    0.374E-02
DAV:   6    -0.572640196102E+02   -0.66532E-06   -0.65852E-06 10112   0.333E-02
   1 F= -.57264020E+02 E0= -.57264020E+02  d E =-.653400E-32
  in kB     198.05181   198.22923   198.08982     0.00000     0.00000     0.00000
  external pressure =      198.12 kB  Pullay stress =        0.00 kB

O at 20 GPa, as DFT relaxed it:
Cmcm; a 6.506, b 3.510, c 2.827, α 90.0, β 90.0, γ 90.0
O 8g 0.592 0.709 0.250
O–O contacts of 1.20 Å.

VASP's OSZICAR for O at 20 GPa, and the stress from its OUTCAR, to which the script adds a correction for the finite basis (the Pulay stress):
       N       E                     dE             d eps       ncg     rms          rms(c)
DAV:   1    -0.222840107237E+02   -0.22284E+02   -0.54485E-01 23242   0.143E+01    0.508E-01
DAV:   2    -0.222842106702E+02   -0.19995E-03   -0.16537E-02 29202   0.131E+00    0.253E-01
DAV:   3    -0.222844050966E+02   -0.19443E-03   -0.86522E-04 29891   0.391E-01    0.776E-02
DAV:   4    -0.222844605115E+02   -0.55415E-04   -0.33834E-05 27126   0.709E-02    0.132E-02
DAV:   5    -0.222844625298E+02   -0.20183E-05   -0.54488E-06 27844   0.326E-02    0.223E-03
DAV:   6    -0.222844624088E+02    0.12101E-06   -0.19689E-07 15406   0.648E-03
   1 F= -.22284462E+02 E0= -.22284462E+02  d E =-.781528E-13
  in kB     197.53464   200.32531   199.33484    -0.00000     0.00000     0.00000
  external pressure =      199.06 kB  Pullay stress =        0.00 kB
